# Local structure and the atoms' vibrations: RbVPo3, polymorph S6

The nominal charges in RbVPo3 are Rb +1, V +5 and Po -2.

Local structure and the atoms' vibrations of polymorph S6: near contacts, from PET-MAD's harmonic phonons
| Pair | Contacts in the primitive cell | Mean length (Å) | Static variance (Å²) | Thermal σ² at 20 K (Å²) | At 300 K | Range of lengths (Å) | Range of σ² at 300 K |
| --- | --- | --- | --- | --- | --- | --- | --- |
| Rb–V | 8 | 4.377 | 0.0207 | 0.0052 | 0.0307 | 4.161 to 4.525 | 0.0252 to 0.0345 |
| V–Po from 2.57 Å | 8 | 2.645 | 0.0041 | 0.0018 | 0.0043 | 2.566 to 2.747 | 0.0035 to 0.0059 |
| V–Po from 2.96 Å | 2 | 2.960 | 0.0000 | 0.0028 | 0.0115 | 2.959 to 2.961 | 0.0114 to 0.0115 |
| Rb–Rb from 4.43 Å | 1 | 4.428 | 0.0000 | 0.0067 | 0.0471 | 4.428 to 4.428 | 0.0471 to 0.0471 |
| Rb–Rb from 5.09 Å | 2 | 5.115 | 0.0008 | 0.0064 | 0.0447 | 5.087 to 5.143 | 0.0424 to 0.0470 |
| Rb–Po from 3.77 Å | 18 | 3.894 | 0.0034 | 0.0046 | 0.0322 | 3.765 to 3.980 | 0.0262 to 0.0396 |
| Rb–Po from 4.23 Å | 2 | 4.234 | 0.0000 | 0.0054 | 0.0435 | 4.231 to 4.237 | 0.0434 to 0.0436 |
| Po–Po | 1 | 3.136 | 0.0000 | 0.0015 | 0.0064 | 3.136 to 3.136 | 0.0064 to 0.0064 |

The atoms' vibrations in S6, where β is the reduced partition function ratio for a nominal isotope one unit heavier than the element's mean mass
| Element | Kinetic energy at 300 K (meV) | Mean force constant (N/m) | 1000 ln β per mass unit at 300 K | At 600 K |
| --- | --- | --- | --- | --- |
| V | 42.73 | 163 | 2.94 | 0.75 |
| Rb | 39.11 | 23 | 0.15 | 0.04 |
| Po | 39.28 | 84 | not calculated | not calculated |

Limits and warnings
The motion is harmonic, so the peaks are symmetric. These values have no error bar of their own. In a shaken cell the potential's harmonic forces are 0.98 times r²SCAN+rVV10's, and σ² goes as the inverse square root of that ratio when cold and as its inverse when hot.
As relaxed in the potential, S6 has only the symmetry P1 within the tolerance used, so tensors' entries that DFT's P-1 forbids, and small differences between its equal sites, shouldn't be trusted. This potential isn't exactly invariant under rotation, so that need not be a real distortion.
For Rb in S6 46% of the rms force isn't harmonic at 600 K, so that element's motion is rough from there.
No separate long-range electric term is added to the phonons, so the splitting of longitudinal from transverse optical modes is missing at Γ and rough near it.
No neutron scattering length is tabulated for Po in pymatgen, so no G(r) is given for neutrons.

Potential
The potential here is PET-MAD (pet-mad-s v1.6.0), an open one that learned r²SCAN and covers these elements. It has no spin–orbit coupling, and no bar covers that. Po is given a mass of 208.98, and the heat and damage of radioactive decay are left out.

Wall time and hardware
The phonons and the pair distributions, in PET-MAD, for S6 (10 atoms in the cell): 173 s on 60 CPU cores, of which the potential used 32.
